# Local structure and the atoms' vibrations: CrGaPRu3O9, polymorph S32

The nominal charges in CrGaPRu3O9 are Cr +3, Ga +3, P +3, Ru +3 and O -2.

Local structure and the atoms' vibrations of polymorph S32: near contacts, from the learned potential's harmonic phonons
| Pair | Contacts in the primitive cell | Mean length (Å) | Static variance (Å²) | Thermal σ² at 20 K (Å²) | At 300 K | Range of lengths (Å) | Range of σ² at 300 K |
| --- | --- | --- | --- | --- | --- | --- | --- |
| P–O | 6 | 1.592 | 0.0031 | 0.0019 | 0.0021 | 1.546 to 1.671 | 0.0016 to 0.0029 |
| Cr–O | 12 | 1.953 | 0.0063 | 0.0025 | 0.0031 | 1.856 to 2.056 | 0.0023 to 0.0044 |
| Ga–O from 1.96 Å | 10 | 1.980 | 0.0004 | 0.0029 | 0.0041 | 1.963 to 2.017 | 0.0037 to 0.0049 |
| Ga–O from 2.23 Å | 2 | 2.226 | 0.0000 | 0.0043 | 0.0088 | 2.226 to 2.226 | 0.0088 to 0.0088 |
| Ru–O | 34 | 2.059 | 0.0056 | 0.0024 | 0.0030 | 1.896 to 2.205 | 0.0019 to 0.0045 |
| P–Ru | 2 | 2.257 | 0.0000 | 0.0017 | 0.0024 | 2.257 to 2.257 | 0.0024 to 0.0024 |

The atoms' vibrations in S32, where β is the reduced partition function ratio for a nominal isotope one unit heavier than the element's mean mass
| Element | Kinetic energy at 300 K (meV) | Mean force constant (N/m) | 1000 ln β per mass unit at 300 K | At 600 K |
| --- | --- | --- | --- | --- |
| O | 59.19 | 300 | 46.45 | 12.89 |
| P | 59.68 | 623 | 25.29 | 7.23 |
| Cr | 48.27 | 428 | 6.93 | 1.85 |
| Ga | 43.10 | 250 | 2.36 | 0.61 |
| Ru | 44.61 | 497 | 2.21 | 0.58 |

Limits and warnings
The motion is harmonic, so the peaks are symmetric. These values have no error bar of their own.
The potential has no spins, so magnetic order, its heat capacity and its coupling to the lattice are left out.
No separate long-range electric term is added to the phonons, so the splitting of longitudinal from transverse optical modes is missing at Γ and rough near it.

Wall time and hardware
The phonons, the pair distributions and the neutron spectra together, in the learned potential, for S32 (30 atoms in the cell): 55 s on one H100 and 20 CPU cores, both shared with up to five other calculations.
